# Powder patterns and thermal motion: Rb3Sb5Br28, polymorph S2

DFT here is VASP in r²SCAN+rVV10.

The nominal charges in Rb3Sb5Br28 are Rb +1, Sb +5 and Br -1.

Conventional cell of polymorph S2 at 300 K, from DFT's static cell and the learned potential's expansion by zero-point and thermal motion together
| Space group | a (Å) | b | c | α (°) | β | γ |
| --- | --- | --- | --- | --- | --- | --- |
| P1 | 9.285 | 12.947 | 13.032 | 64.8 | 71.8 | 71.0 |

Its highest X-ray peaks from 2θ = 3.1° to 70°, simulated for a wavelength of 1.5406 Å and lines 0.12° wide, each given by the reflection that adds the most at its top, and how far the learned potential's own cell would shift that
| h k l | d (Å) | 2θ (°) | Peak's height (highest = 100) | Shift in 2θ (°) |
| --- | --- | --- | --- | --- |
| 0 1 −3 | 3.303 | 26.97 | 45 | −0.13 |
| 2 0 3 | 3.210 | 27.77 | 96 | 0.11 |
| 0 2 4 | 3.058 | 29.18 | 83 | 0.21 |
| −2 2 1 | 3.045 | 29.31 | 100 | 0.36 |
| 2 4 3 | 2.916 | 30.63 | 83 | 0.23 |
| 1 2 −3 | 2.601 | 34.46 | 49 | −0.23 |

Mean square displacements in S2 at 300 K, in the learned potential (Å²)
| Br | Rb | Sb |
| --- | --- | --- |
| 0.0456 | 0.0511 | 0.0312 |

Limits and warnings
Texture, absorption, anomalous scattering and diffuse scattering are left out.
In S2 40% of the rms force at 300 K isn't harmonic, so its values at that temperature and above are rough.
No separate long-range electric term is added to the phonons, so the splitting of longitudinal from transverse optical modes is missing at Γ and rough near it.
